# The study of a defect for S42: TbPrHf2F14

Its self-consistent runs, the preliminary ones and those for corrections included. Energies and band edges depend on the cutoff and k-points, and different programs and functionals share no zero. A gap that is reported also takes in k-points off these meshes
| Program | Functional | Cutoff (eV) | Cell | Å³/atom | k-points | Energy (eV) | Band edges on its mesh (eV) | Pressure (GPa) | Largest force (eV/Å) |
| --- | --- | --- | --- | --- | --- | --- | --- | --- | --- |
| VASP | r2scan (4f in the core) | 600 | Pr2Tb2Hf4F28 | 12.800 | 12 | −552.73234 |  | 1.164 | 0.0474 |
| VASP | r2scan (4f in the core) | 600 | Pr2Tb2Hf4F28 | 12.800 | 25 | −552.73221 |  | 1.164 | 0.0474 |
| VASP | r2scan (4f in the core) | 600 | Pr2Tb2Hf4F28 | 12.800 | 25 | −552.73221 |  | 1.177 | 0.0485 |
| Our DFT code | hse06 (4f in the core) | 500 | Pr2Tb2Hf4F28 | 12.800 | 7 | −99466.50123 | 3.8147 13.0696 |  |  |
| VASP | r2scan (4f in the core) | 600 | Pr2Tb2Hf4F28 | 12.800 | 17 | −552.73356 |  | 1.177 | 0.0472 |
| VASP | r2scan (4f in the core) | 420 | Pr2Tb2Hf4F28 | 12.800 | 17 | −542.46073 |  | −6.294 | 0.1856 |
| VASP | r2scan+rvv10 (4f in the core) | 420 | Pr2Tb2Hf4F28 | 12.800 | 17 | −533.84385 |  | −7.432 | 0.1709 |
| VASP | hse06 (4f in the core) | 420 | Pr2Tb2Hf4F28 | 12.800 | 2 | −305.41834 |  |  |  |
| Our DFT code | hse06 (4f in the core) | 500 | Pr2Tb2Hf4F28 | 12.800 | 2 | −99466.49662 | 3.8057 13.1489 |  |  |
| Our DFT code | pbesol (4f in the core) | 500 | Pr2Tb2Hf4F28 | 12.800 | 12 | −113244.72307 | 5.2687 12.1882 | 0.766 | 0.1500 |
| Our DFT code | pbesol (4f in the core) | 500 | Pr2Tb2Hf4F28 | 12.800 | 25 | −113244.72305 | 5.2671 12.1925 | 0.766 | 0.1500 |
| Our DFT code | pbesol (4f in the core) | 500 | Pr2Tb2Hf4F28 | 12.800 | 25 | −113244.72305 | 5.2671 12.1925 |  |  |
| Our DFT code | pbesol (4f in the core) | 500 | Pr2Tb2Hf4F28 | 12.800 | 16 | −113244.72307 | 5.2687 12.1882 |  |  |
| VASP | r2scan+rvv10 | 420 | Hf2 | 22.362 | 105 | −89.95081 |  | −1.539 | 0.0000 |
| VASP | r2scan+rvv10 (spin) | 420 | O2 | 764.940 | 1 | −11.34130 |  | −0.025 | 1.5171 |
| VASP | r2scan+rvv10 (4f in the core) | 420 | Pr4 | 36.599 | 48 | −116.69914 |  | −0.622 | 0.0000 |
| VASP | r2scan+rvv10 (4f in the core) | 420 | Tb2 | 32.472 | 95 | −61.94084 |  | −0.356 | 0.0000 |
| VASP | r2scan+rvv10 (spin) | 500 | Hf4F16 | 11.810 | 11 | −317.80547 |  |  | 0.0531 |
| VASP | r2scan+rvv10 | 600 | Hf4F16 | 11.557 | 6 | −317.78260 |  | 0.009 | 0.0222 |
| VASP | r2scan+rvv10 | 600 | Hf4F16 | 11.557 | 32 | −317.78367 |  | 0.046 | 0.0213 |
| VASP | r2scan+rvv10 (spin) | 500 | Hf4O8 | 11.570 | 15 | −282.87516 |  |  | 0.0499 |
| VASP | r2scan+rvv10 | 600 | Hf4O8 | 11.399 | 10 | −282.89441 |  | −0.148 | 0.0293 |
| VASP | r2scan+rvv10 | 600 | Hf4O8 | 11.399 | 50 | −282.89560 |  | −0.150 | 0.0297 |

Its other runs
| Program | Run | Functional | Cutoff or basis | Atoms | k-mesh | Charge | Energy (eV) | Levels round the gap (eV) |
| --- | --- | --- | --- | --- | --- | --- | --- | --- |
| VASP | supercell | pbesol | 420 eV | 108 | one point |  | −778.26295 | −1.342 −1.329 5.611 5.659 |
| VASP | supercell | pbesol | 420 eV | 108 | one point | -1 | −776.98248 | 0.397 0.557 5.600 5.632 |
| VASP | supercell | pbesol | 420 eV | 108 | one point | -1 | −777.30760 | −0.424 0.433 5.603 5.646 |
| VASP | supercell | pbesol | 420 eV | 108 | one point | -1 | −776.99188 | 0.435 0.537 5.595 5.641 |
| VASP | supercell | pbesol | 420 eV | 108 | one point | +1 | −777.31792 | −1.255 −1.075 1.868 5.503 |
| VASP | supercell | pbesol | 420 eV | 108 | one point | +1 | −776.97285 | −1.258 −0.818 1.941 5.548 |
| VASP | supercell | pbesol | 420 eV | 108 | one point | +1 | −777.31682 | −1.255 −1.075 1.885 5.484 |
| VASP | supercell | pbesol | 420 eV | 108 | one point | +3 | −774.66349 | −1.436 −1.429 −1.408 2.041 |
| VASP | supercell | pbesol | 420 eV | 108 | one point | +3 | −776.61371 | −1.239 −1.219 1.278 2.419 |
| VASP | supercell | pbesol | 420 eV | 108 | one point | +3 | −774.65157 | −1.436 −1.429 −1.409 2.100 |
| VASP | supercell | pbesol | 420 eV | 108 | one point | +1 | −777.39624 | −0.819 −0.279 3.318 5.586 |
| VASP | supercell | pbesol | 420 eV | 108 | one point | -1 | −777.30605 | −0.424 0.434 5.585 5.645 |
| VASP | supercell | pbesol | 420 eV | 108 | one point |  | −777.74978 | −1.284 −1.266 5.624 5.678; −0.990 −0.826 0.517 5.626 |
| VASP | supercell | pbesol | 420 eV | 108 | one point |  | −777.74708 | −1.279 −1.254 5.618 5.676; −0.962 −0.823 0.537 5.620 |
| VASP | supercell | pbesol | 420 eV | 108 | one point |  | −777.74986 | −1.287 −1.266 5.624 5.677; −0.987 −0.831 0.515 5.627 |
| VASP | supercell | pbesol | 420 eV | 108 | one point | +2 | −776.84882 | −1.272 −1.252 2.994 5.615; −1.257 −1.245 −0.791 3.448 |
| VASP | supercell | pbesol | 420 eV | 108 | one point | +2 | −777.02276 | −1.224 −1.119 3.235 5.618; −1.233 −0.841 0.371 3.686 |
| VASP | supercell | pbesol | 420 eV | 108 | one point | +2 | −776.84926 | −1.275 −1.252 2.987 5.611; −1.260 −1.247 −0.832 3.440 |
| VASP | supercell | r2scan+rvv10 | 420 eV | 108 | one point |  | −1601.62166 | −1.827 −1.811 5.833 5.892 |
| VASP | supercell | r2scan+rvv10 | 420 eV | 108 | one point | -1 | −1600.23125 | −0.656 0.253 5.805 5.865 |
| VASP | supercell | r2scan+rvv10 | 420 eV | 108 | one point | +1 | −1599.99493 | −1.195 −0.702 3.695 5.824 |
| VASP | supercell | r2scan+rvv10 | 420 eV | 108 | one point | +3 | −1598.57070 | −1.697 −1.661 1.451 2.652 |
| VASP | supercell | r2scan+rvv10 | 420 eV | 108 | one point |  | −1600.89692 | −1.698 −1.664 5.840 5.910; −1.329 −1.216 1.492 5.843 |
| VASP | supercell | r2scan+rvv10 | 420 eV | 108 | one point | +2 | −1599.48726 | −1.720 −1.696 3.348 5.851; −1.696 −1.520 0.685 3.898 |
| VASP | supercell | pbesol | 420 eV | 108 | one point |  | −778.25750 | −1.345 −1.327 5.609 5.659 |
| VASP | supercell | r2scan+rvv10 | 420 eV | 108 | one point | -1 | −1598.69906 | 1.990 3.059 5.675 5.757 |
